# Band alignment by G₀W₀ for F2-1: TaVAu2O6

Its self-consistent runs, the preliminary ones and those for corrections included. Energies and band edges depend on the cutoff and k-points, and different programs and functionals share no zero. A gap that is reported also takes in k-points off these meshes
| Program | Functional | Cutoff (eV) | Cell | Å³/atom | k-points | Energy (eV) | Band edges on its mesh (eV) | Pressure (GPa) | Largest force (eV/Å) |
| --- | --- | --- | --- | --- | --- | --- | --- | --- | --- |
| Our DFT code | r2scan+rvv10 | 500 | Au4Ta2V2O12 | 13.321 | 14 | −85184.44642 | 10.5049 11.6495 | −0.470 | 0.1400 |
| Our DFT code | r2scan+rvv10 | 500 | Au4Ta2V2O12 | 13.321 | 44 | −85184.44770 | 10.6888 11.5713 | −0.472 | 0.1382 |
| Our DFT code | r2scan+rvv10 | 500 | Au4Ta2V2O12 | 13.321 | 30 | −85184.44751 | 10.5540 11.6035 |  |  |
| Our DFT code | r2scan+rvv10 | 500 | O36Au12Ta6V6 | 24.871 | 10 | −255541.09614 | 3.2230 3.2281 | −1.459 | 6.2731 |
| Our DFT code | r2scan+rvv10 | 500 | Au4Ta2V2O12 | 13.321 | 64 | −85184.44772 | 10.6746 11.5880 | −0.473 | 0.1382 |
| Our DFT code | r2scan+rvv10 | 500 | O36Au12Ta6V6 | 24.871 | 34 | −255541.11860 | 3.1885 3.2911 | −1.452 | 6.2105 |
| Our DFT code | r2scan+rvv10 | 500 | Au4Ta2V2O12 | 13.321 | 398 | −85184.44764 | 10.7285 11.5605 | −0.472 | 0.1383 |
| Our DFT code | r2scan+rvv10 | 500 | O24Ta4V4Au8 | 24.758 | 9 | −170363.01805 | 2.0729 3.0256 | 0.601 | 0.0140 |
| Our DFT code | r2scan+rvv10 | 500 | O24Ta4V4Au8 | 24.758 | 12 | −170363.01370 | 2.1360 3.0255 | 0.597 | 0.0133 |
| Our DFT code | r2scan+rvv10 | 500 | Au4Ta2V2O12 | 13.321 | 62 | −85184.44795 | 10.7452 11.5539 | −0.472 | 0.1371 |
| Our DFT code | r2scan+rvv10 | 500 | O36Au12Ta6V6 | 26.237 | 8 | −255539.64535 | 2.3681 3.0037 | −1.515 | 7.0711 |
| Our DFT code | r2scan+rvv10 | 500 | Au4Ta2V2O12 | 13.321 | 53 | −85184.44785 | 10.6624 11.5964 | −0.471 | 0.1373 |
| Our DFT code | r2scan+rvv10 | 500 | O24Au8Ta4V4 | 32.695 | 7 | −170360.47522 | 0.1667 1.0460 | −0.295 | 0.7325 |
| Our DFT code | r2scan+rvv10 | 500 | O24Au8Ta4V4 | 32.695 | 8 | −170360.47648 | 0.1668 1.0461 | −0.297 | 0.7318 |
| Our DFT code | r2scan+rvv10 | 500 | O36Au12Ta6V6 | 26.237 | 7 | −255544.90736 | 1.9712 2.7945 | −0.323 | 0.6664 |
| Our DFT code | r2scan+rvv10 | 500 | O36Au12Ta6V6 | 26.237 | 8 | −255544.90930 | 1.9716 2.7942 | −0.327 | 0.6655 |
| Our DFT code | r2scan+rvv10 | 500 | Au4Ta2V2O12 | 13.321 | 24 | −85184.44794 | 10.6779 11.6194 | −0.471 | 0.1372 |
| VASP | r2scan+rvv10 | 600 | Au4Ta2V2O12 | 13.321 | 24 | −439.21888 |  | −0.114 | 0.0552 |

Further known sources of error: the limited number of empty bands.
